# A search for spin spirals for CsNiF3: Cs3MgZnNiF9

Its self-consistent runs, the preliminary ones and those for corrections included. Energies and band edges depend on the cutoff and k-points, and different programs and functionals share no zero. A gap that is reported also takes in k-points off these meshes
| Program | Functional | Cutoff (eV) | Cell | Å³/atom | k-points | Energy (eV) | Band edges on its mesh (eV) | Pressure (GPa) | Largest force (eV/Å) |
| --- | --- | --- | --- | --- | --- | --- | --- | --- | --- |
| Our DFT code | r2scan+rvv10 (spin) | 500 | Cs6Ni6F18 | 15.811 | 8 | −83763.32283 | 5.6337 8.8463 | −0.384 | 0.0391 |
| Our DFT code | r2scan+rvv10 (spin) | 500 | Cs3Ni3F9 | 15.811 | 16 | −41881.55075 | 5.6151 8.5431 | −0.176 | 0.0180 |
| Our DFT code | r2scan+rvv10 (spin) | 500 | Cs6Ni6F18 | 15.811 | 14 | −83763.22667 | 5.5865 8.6481 | −0.302 | 0.0532 |
| Our DFT code | r2scan+rvv10 (spin) | 500 | Cs6Ni6F18 | 15.811 | 8 | −83763.28695 | 5.5686 8.8380 | −0.362 | 0.0484 |
| Our DFT code | r2scan+rvv10 (spin) | 500 | Cs3Ni3F9 | 15.811 | 16 | −41881.65241 | 5.5950 8.8421 | −0.373 | 0.0482 |
| Our DFT code | r2scan+rvv10 (spin) | 500 | Cs6Ni6F18 | 15.811 | 14 | −83763.26313 | 5.6500 8.6592 | −0.324 | 0.0490 |
| Our DFT code | r2scan+rvv10 (spin) | 500 | Cs6Ni6F18 | 15.811 | 14 | −83763.18338 | 5.6221 8.5689 | −0.251 | 0.0468 |
| Our DFT code | r2scan+rvv10 (spin) | 500 | Cs6Ni6F18 | 15.811 | 14 | −83763.30475 | 5.5916 8.8455 | −0.373 | 0.0480 |
| Our DFT code | r2scan+rvv10 (spin) | 500 | Cs6Ni6F18 | 15.811 | 12 | −83763.16507 | 5.5982 8.5631 | −0.240 | 0.0464 |
| Our DFT code | r2scan+rvv10 (spin) | 500 | Cs6Ni6F18 | 15.811 | 12 | −83763.20201 | 5.6593 8.5747 | −0.263 | 0.0457 |
| Our DFT code | r2scan+rvv10 (spin) | 500 | Cs6Ni6F18 | 15.811 | 8 | −83763.13904 | 5.6835 8.5504 | −0.200 | 0.0246 |
| Our DFT code | r2scan+rvv10 (spin) | 500 | Cs3Ni3F9 | 15.811 | 16 | −41881.56953 | 5.6741 8.5547 | −0.200 | 0.0246 |
| Our DFT code | r2scan+rvv10 (spin) | 500 | Cs6Ni6F18 | 15.811 | 14 | −83763.13898 | 5.6736 8.5536 | −0.200 | 0.0247 |
| Our DFT code | r2scan+rvv10 (spin) | 500 | Cs6Ni6F18 | 15.811 | 12 | −83763.13898 | 5.6748 8.5567 | −0.200 | 0.0247 |
| Our DFT code | r2scan+rvv10 (non-collinear) | 500 | Cs9Ni9F27 | 15.811 | 11 | −125644.92757 | 5.6549 8.6757 |  |  |
| Our DFT code | r2scan+rvv10 (spin) | 500 | Cs6Ni6F18 | 15.811 | 14 | −83763.32277 | 5.6337 8.8439 | −0.384 | 0.0391 |

Further known sources of error: a numerical error that none of the above covers.
